# A search under pressure: LiAgH2O2

DFT here is VASP in r²SCAN+rVV10.

S2 at 15 GPa, as DFT relaxed it:
P21/c; a 6.922, b 5.517, c 5.106, α 90.0, β 110.3, γ 90.0
Li 4e 0.393 0.662 0.020
Ag 4e 0.982 0.619 0.240
H 4e 0.325 0.450 0.614
H 4e 0.314 0.095 0.776
O 4e 0.706 0.081 0.201
O 4e 0.327 0.115 0.293
Li has 4 O at 1.80–1.88 Å; Ag has 2 O at 2.08–2.09 Å; H has 1 O at 0.98–0.99 Å.

VASP's OSZICAR for S2 at 15 GPa, and the stress from its OUTCAR, to which the script adds a correction for the finite basis (the Pulay stress):
       N       E                     dE             d eps       ncg     rms          rms(c)
DAV:   1    -0.191189557390E+03   -0.19119E+03   -0.28073E+00  8592   0.131E+01    0.232E+00
DAV:   2    -0.191158626499E+03    0.30931E-01   -0.16590E-01 11368   0.363E+00    0.130E+00
DAV:   3    -0.191151352617E+03    0.72739E-02   -0.27556E-02 10752   0.102E+00    0.440E-01
DAV:   4    -0.191149576858E+03    0.17758E-02   -0.58115E-03 10536   0.770E-01    0.149E-01
DAV:   5    -0.191148946200E+03    0.63066E-03   -0.61308E-04 10464   0.228E-01    0.476E-02
DAV:   6    -0.191148899586E+03    0.46614E-04   -0.15578E-04 10000   0.786E-02    0.235E-02
DAV:   7    -0.191148852232E+03    0.47354E-04   -0.84119E-06  5976   0.497E-02    0.603E-03
DAV:   8    -0.191148869094E+03   -0.16862E-04   -0.89583E-06  4896   0.232E-02    0.232E-03
DAV:   9    -0.191148880005E+03   -0.10911E-04   -0.38853E-06  4560   0.222E-02    0.168E-03
DAV:  10    -0.191148880058E+03   -0.53140E-07   -0.18176E-06  4272   0.120E-02
   1 F= -.19114888E+03 E0= -.19114888E+03  d E =-.443444E-17
  in kB     141.34992   144.08092   144.52285     0.00000     0.00000     0.18287
  external pressure =      143.32 kB  Pullay stress =        0.00 kB

S10 at 15 GPa, as DFT relaxed it:
P-1; a 5.113, b 5.524, c 6.641, α 77.4, β 88.1, γ 89.8
Li 2i 0.426 0.309 0.601
Li 2i 0.073 0.864 0.396
Ag 2i 0.003 0.245 0.015
Ag 1e 0.500 0.500 0.000
Ag 1d 0.500 0.000 0.000
H 2i 0.629 0.849 0.682
H 2i 0.297 0.903 0.673
H 2i 0.870 0.452 0.315
H 2i 0.206 0.502 0.318
O 2i 0.385 0.440 0.318
O 2i 0.902 0.633 0.297
O 2i 0.117 0.842 0.675
O 2i 0.597 0.023 0.694
Li has 4 O at 1.80–1.88 Å; Ag has 2 O at 2.05–2.13 Å; H has 1 O at 0.98–0.99 Å.

VASP's OSZICAR for S10 at 15 GPa, and the stress from its OUTCAR, to which the script adds a correction for the finite basis (the Pulay stress):
       N       E                     dE             d eps       ncg     rms          rms(c)
DAV:   1    -0.191182178071E+03   -0.19118E+03   -0.28943E+00 11224   0.143E+01    0.245E+00
DAV:   2    -0.191136514579E+03    0.45663E-01   -0.20831E-01 13816   0.578E+00    0.132E+00
DAV:   3    -0.191131240941E+03    0.52736E-02   -0.35838E-02 12776   0.146E+00    0.569E-01
DAV:   4    -0.191129271950E+03    0.19690E-02   -0.32339E-03 13296   0.617E-01    0.198E-01
DAV:   5    -0.191128492644E+03    0.77931E-03   -0.58252E-04 14120   0.217E-01    0.510E-02
DAV:   6    -0.191128419940E+03    0.72703E-04   -0.48178E-05 12360   0.761E-02    0.282E-02
DAV:   7    -0.191128371105E+03    0.48835E-04   -0.79091E-06  6936   0.374E-02    0.313E-03
DAV:   8    -0.191128382500E+03   -0.11395E-04   -0.43141E-06  6048   0.217E-02    0.161E-03
DAV:   9    -0.191128387118E+03   -0.46184E-05   -0.19168E-06  5984   0.156E-02
   1 F= -.19112839E+03 E0= -.19112839E+03  d E =-.118973E-75
  in kB     142.72795   143.21378   140.91810    -0.14198     0.12362     0.43855
  external pressure =      142.29 kB  Pullay stress =        0.00 kB

P1 at 15 GPa, as DFT relaxed it:
P21/c; a 6.428, b 5.501, c 5.002, α 90.0, β 95.5, γ 90.0
Li 4e 0.550 0.836 0.264
Ag 4e 0.013 0.869 0.749
H 4e 0.304 0.921 0.447
H 4e 0.690 0.479 0.434
O 4e 0.327 0.621 0.407
O 4e 0.696 0.908 0.611
Li has 5 O at 1.85–2.20 Å; Ag has 2 O at 2.10 Å; H has 1 O at 0.98 Å.

VASP's OSZICAR for P1 at 15 GPa, and the stress from its OUTCAR, to which the script adds a correction for the finite basis (the Pulay stress):
       N       E                     dE             d eps       ncg     rms          rms(c)
DAV:   1    -0.190624350029E+03   -0.19062E+03   -0.27515E+00  8480   0.131E+01    0.243E+00
DAV:   2    -0.190595235427E+03    0.29115E-01   -0.17568E-01 11368   0.385E+00    0.143E+00
DAV:   3    -0.190592843234E+03    0.23922E-02   -0.30936E-02 10712   0.104E+00    0.514E-01
DAV:   4    -0.190592505967E+03    0.33727E-03   -0.62573E-03 10472   0.787E-01    0.162E-01
DAV:   5    -0.190592318915E+03    0.18705E-03   -0.68631E-04 10344   0.234E-01    0.427E-02
DAV:   6    -0.190592350748E+03   -0.31833E-04   -0.16423E-04  9976   0.828E-02    0.223E-02
DAV:   7    -0.190592345976E+03    0.47717E-05   -0.76672E-06  5784   0.473E-02
   1 F= -.19059235E+03 E0= -.19059235E+03  d E =-.775433E-29
  in kB     142.57180   141.98721   141.83541     0.00000     0.00000    -0.12068
  external pressure =      142.13 kB  Pullay stress =        0.00 kB

Ag3O at 15 GPa, as DFT relaxed it:
P-31m; a 5.065, b 5.065, c 4.900, α 90.0, β 90.0, γ 120.0
Ag 6k 0.313 0.000 0.218
O 2d 0.667 0.333 0.500
Ag has 2 O at 2.22 Å; Ag–Ag contacts of 2.66–2.75 Å.

VASP's OSZICAR for Ag3O at 15 GPa, and the stress from its OUTCAR, to which the script adds a correction for the finite basis (the Pulay stress):
       N       E                     dE             d eps       ncg     rms          rms(c)
DAV:   1    -0.124945702560E+03   -0.12495E+03   -0.25596E+00 11416   0.139E+01    0.238E+00
DAV:   2    -0.124828955585E+03    0.11675E+00   -0.48692E-01 14568   0.908E+00    0.110E+00
DAV:   3    -0.124825783635E+03    0.31719E-02   -0.45238E-02 12516   0.301E+00    0.653E-01
DAV:   4    -0.124823389644E+03    0.23940E-02   -0.75281E-03 12544   0.648E-01    0.212E-01
DAV:   5    -0.124823083321E+03    0.30632E-03   -0.94983E-04 12720   0.409E-01    0.503E-02
DAV:   6    -0.124823056996E+03    0.26325E-04   -0.16100E-04 13888   0.186E-01    0.196E-02
DAV:   7    -0.124823072260E+03   -0.15264E-04   -0.15915E-05  9400   0.448E-02    0.706E-03
DAV:   8    -0.124823076285E+03   -0.40250E-05   -0.20317E-06  5168   0.183E-02    0.113E-03
DAV:   9    -0.124823076740E+03   -0.45489E-06   -0.14042E-06  4992   0.123E-02
   1 F= -.12482308E+03 E0= -.12481997E+03  d E =-.621004E-02
  in kB     138.01746   138.01746   139.43388     0.00000     0.00000     0.00000
  external pressure =      138.49 kB  Pullay stress =        0.00 kB

AgO at 15 GPa, as DFT relaxed it:
P21/c; a 5.402, b 3.098, c 5.587, α 90.0, β 100.8, γ 90.0
Ag 2d 0.500 0.000 0.500
Ag 2a 0.000 0.000 0.000
O 4e 0.239 0.631 0.254
Ag has 4 O at 2.07–2.22 Å.

VASP's OSZICAR for AgO at 15 GPa, and the stress from its OUTCAR, to which the script adds a correction for the finite basis (the Pulay stress):
       N       E                     dE             d eps       ncg     rms          rms(c)
DAV:   1    -0.100223863017E+03   -0.10022E+03   -0.89491E+00 22872   0.528E+01    0.877E+00
DAV:   2    -0.100118679578E+03    0.10518E+00   -0.18194E+01 21080   0.731E+01    0.810E+00
DAV:   3    -0.990823671550E+02    0.10363E+01   -0.21329E+00 21282   0.350E+01    0.200E+00
DAV:   4    -0.990933115751E+02   -0.10944E-01   -0.25257E-01 23624   0.515E+00    0.140E+00
DAV:   5    -0.990784613581E+02    0.14850E-01   -0.24727E-02 26497   0.203E+00    0.836E-01
DAV:   6    -0.990733942377E+02    0.50671E-02   -0.48468E-02 26472   0.341E+00    0.304E-01
DAV:   7    -0.990720511102E+02    0.13431E-02   -0.11643E-02 23821   0.163E+00    0.114E-01
DAV:   8    -0.990720275720E+02    0.23538E-04   -0.13748E-03 22001   0.534E-01    0.605E-02
DAV:   9    -0.990719842860E+02    0.43286E-04   -0.15592E-04 22577   0.227E-01    0.214E-02
DAV:  10    -0.990719925224E+02   -0.82364E-05   -0.40775E-05 20792   0.575E-02    0.227E-02
DAV:  11    -0.990719921760E+02    0.34640E-06   -0.89707E-06 10442   0.616E-02
   1 F= -.99071992E+02 E0= -.99065683E+02  d E =-.126191E-01
  in kB     145.97733   141.85980   140.06446    -0.00000     0.00000    -2.85927
  external pressure =      142.63 kB  Pullay stress =        0.00 kB

LiHO at 15 GPa, as DFT relaxed it:
P42/mbc; a 5.501, b 5.501, c 4.883, α 90.0, β 90.0, γ 90.0
Li 4b 0.500 0.500 0.750
Li 4d 0.000 0.500 0.250
H 8h 0.257 0.765 0.000
O 8h 0.248 0.941 0.000
Li has 4 O at 1.86–1.88 Å; H has 1 O at 0.97 Å.

VASP's OSZICAR for LiHO at 15 GPa, and the stress from its OUTCAR, to which the script adds a correction for the finite basis (the Pulay stress):
       N       E                     dE             d eps       ncg     rms          rms(c)
DAV:   1    -0.144597294992E+03   -0.14460E+03   -0.27573E+00  3232   0.162E+01    0.247E+00
DAV:   2    -0.144584817409E+03    0.12478E-01   -0.76947E-02  3880   0.222E+00    0.132E+00
DAV:   3    -0.144578375208E+03    0.64422E-02   -0.39185E-03  3784   0.478E-01    0.579E-01
DAV:   4    -0.144573606098E+03    0.47691E-02   -0.57609E-04  3208   0.164E-01    0.652E-02
DAV:   5    -0.144574233535E+03   -0.62744E-03   -0.44523E-05  3424   0.574E-02    0.336E-02
DAV:   6    -0.144574077951E+03    0.15558E-03   -0.38648E-06  2344   0.175E-02    0.346E-03
DAV:   7    -0.144574094634E+03   -0.16683E-04   -0.14202E-06  1736   0.149E-02    0.965E-04
DAV:   8    -0.144574088114E+03    0.65196E-05   -0.45387E-07  1728   0.615E-03
   1 F= -.14457409E+03 E0= -.14457409E+03  d E =-.113616E-32
  in kB     147.97741   147.97741   151.16373    -0.00000    -0.00000     0.00000
  external pressure =      149.04 kB  Pullay stress =        0.00 kB

LiH3O2 at 15 GPa, as DFT relaxed it:
P-1; a 5.044, b 5.484, c 5.493, α 64.8, β 67.1, γ 84.9
Li 2i 0.442 0.221 0.572
Li 2i 0.478 0.215 0.061
H 2i 0.954 0.719 0.035
H 2i 0.237 0.577 0.316
H 2i 0.104 0.942 0.206
H 2i 0.946 0.689 0.582
H 2i 0.234 0.556 0.832
H 2i 0.194 0.905 0.602
O 2i 0.768 0.125 0.226
O 2i 0.241 0.381 0.820
O 2i 0.752 0.136 0.713
O 2i 0.253 0.397 0.302
Li has 5 or 6 O at 1.85–2.27 Å; H has 1 O at 0.97–1.01 Å.

VASP's OSZICAR for LiH3O2 at 15 GPa, and the stress from its OUTCAR, to which the script adds a correction for the finite basis (the Pulay stress):
       N       E                     dE             d eps       ncg     rms          rms(c)
DAV:   1    -0.134586009350E+03   -0.13459E+03   -0.21149E+00  9124   0.152E+01    0.192E+00
DAV:   2    -0.134582856208E+03    0.31531E-02   -0.70174E-02 12648   0.214E+00    0.114E+00
DAV:   3    -0.134582817745E+03    0.38463E-04   -0.54919E-03 13192   0.532E-01    0.449E-01
DAV:   4    -0.134582924558E+03   -0.10681E-03   -0.69156E-04 13944   0.231E-01    0.374E-02
DAV:   5    -0.134582884516E+03    0.40042E-04   -0.50352E-05 12304   0.682E-02    0.206E-02
DAV:   6    -0.134582866104E+03    0.18412E-04   -0.13513E-05  9248   0.232E-02    0.592E-03
DAV:   7    -0.134582861160E+03    0.49441E-05   -0.17700E-06  5976   0.165E-02
   1 F= -.13458286E+03 E0= -.13458286E+03  d E =-.494958E-11
  in kB     144.32020   145.02056   144.04263     0.24319    -0.16201    -0.21072
  external pressure =      144.46 kB  Pullay stress =        0.00 kB
